# A shear to the peak of the stress for S42: Yb4Pb3Se3N12

Its self-consistent runs, the preliminary ones and those for corrections included. Energies and band edges depend on the program, functional, cutoff and k-points. Identical rows are listed once. This build of our DFT code has its own zero of energy, so its totals and levels can't be compared with an earlier build's, and its gaps can differ too
| Program | Functional | Cutoff (eV) | Cell | Å³/atom | k-points | Energy (eV) | Pressure (GPa) | Largest force (eV/Å) |
| --- | --- | --- | --- | --- | --- | --- | --- | --- |
| Our DFT code | r2scan+rvv10 (spin) | 500 | Pb3Yb4N12Se3 | 22.647 | 13 | −134.89545 | −0.528 | 0.7644 |
| Our DFT code | r2scan+rvv10 (spin) | 500 | Pb3Yb4N12Se3 | 21.396 | 42 | −134.89609 | 0.001 | 0.0010 |
| Our DFT code | r2scan+rvv10 (spin) | 500 | Pb3Yb4N12Se3 | 21.390 | 98 | −134.90151 | −0.001 | 0.0028 |
| Our DFT code | r2scan+rvv10 (spin) | 500 | Pb3Yb4N12Se3 | 21.390 | 82 | −134.90009 | 0.010 | 0.0002 |
| Our DFT code | r2scan+rvv10 (spin) | 500 | Pb3Yb4N12Se3 | 21.604 | 82 | −134.88664 | −0.385 | 0.0003 |
| Our DFT code | r2scan+rvv10 (spin) | 500 | Pb3Yb4N12Se3 | 21.604 | 82 | −134.89048 | −0.297 | 0.0004 |
| Our DFT code | r2scan+rvv10 (spin) | 500 | Pb3Yb4N12Se3 | 21.604 | 82 | −134.89880 | −0.043 | 0.0002 |
| Our DFT code | r2scan+rvv10 (spin) | 500 | Pb3Yb4N12Se3 | 21.390 | 82 | −134.89247 | 0.012 | 0.0003 |
| Our DFT code | r2scan+rvv10 (spin) | 500 | Pb3Yb4N12Se3 | 21.390 | 82 | −134.89961 | 0.011 | 0.0016 |
| Our DFT code | r2scan+rvv10 (spin) | 500 | Pb3Yb4N12Se3 | 21.395 | 82 | −134.90008 | −0.001 | 0.0015 |
| Our DFT code | r2scan+rvv10 (spin) | 500 | Pb3Yb4N12Se3 | 21.410 | 82 | −134.89540 | −0.004 | 0.0005 |
| Our DFT code | r2scan+rvv10 (spin) | 500 | Pb3Yb4N12Se3 | 21.475 | 82 | −134.89565 | −0.004 | 0.0008 |
| Our DFT code | r2scan+rvv10 (spin) | 500 | Pb3Yb4N12Se3 | 21.470 | 82 | −134.89566 | −0.000 | 0.0003 |
| Our DFT code | r2scan+rvv10 (spin) | 500 | Pb3Yb4N12Se3 | 21.571 | 82 | −134.90685 | −0.042 | 0.0002 |
| Our DFT code | r2scan+rvv10 (spin) | 500 | Pb3Yb4N12Se3 | 21.512 | 82 | −134.90715 | −0.010 | 0.0013 |
| Our DFT code | r2scan+rvv10 (spin) | 500 | Pb3Yb4N12Se3 | 21.507 | 82 | −134.90721 | 0.001 | 0.0011 |
